# The study of a defect for F1-1: Na5Zn3CuSi3Se3Cl18

Its self-consistent runs, the preliminary ones and those for corrections included. Energies and band edges depend on the cutoff and k-points, and different programs and functionals share no zero. A gap that is reported also takes in k-points off these meshes
| Program | Functional | Cutoff (eV) | Cell | Å³/atom | k-points | Energy (eV) | Band edges on its mesh (eV) | Pressure (GPa) | Largest force (eV/Å) |
| --- | --- | --- | --- | --- | --- | --- | --- | --- | --- |
| Our DFT code | r2scan+rvv10 | 500 | Na5Cu1Zn3Si3Se3Cl18 | 25.262 | 10 | −61929.11468 | 3.2318 6.2224 | 0.059 | 0.0391 |
| Our DFT code | r2scan+rvv10 | 500 | Na5Cu1Zn3Si3Se3Cl18 | 25.351 | 10 | −61929.11719 | 3.2088 6.1906 | −0.000 | 0.0041 |
| Our DFT code | r2scan+rvv10 | 500 | Na5Cu1Zn3Si3Se3Cl18 | 25.351 | 30 | −61929.11730 | 3.2088 6.1906 | −0.000 | 0.0041 |
| Our DFT code | r2scan (the frozen core as stored) | 500 | Na5Cu1Zn3Si3Se3Cl18 | 25.351 | 10 | −61952.94587 | 3.2239 6.2505 | 0.576 | 0.0611 |
| Our DFT code | r2scan (the frozen core as stored) | 500 | Na5Cu1Zn3Si3Se3Cl18 | 25.351 | 30 | −61952.94597 | 3.2239 6.2504 | 0.576 | 0.0611 |
| Our DFT code | r2scan (the frozen core as stored) | 500 | Na5Cu1Zn3Si3Se3Cl18 | 25.351 | 30 | −61952.94597 | 3.2239 6.2504 |  |  |
| Our DFT code | hse06 (the frozen core as stored) | 500 | Na5Cu1Zn3Si3Se3Cl18 | 25.351 | 4 | −61819.35087 | 2.3263 6.4531 |  |  |
| Our DFT code | r2scan (the frozen core as stored) | 500 | Na5Cu1Zn3Si3Se3Cl18 | 25.351 | 16 | −61952.94599 | 3.2221 6.2504 | 0.576 | 0.0611 |
| VASP | r2scan | 330 | Na5Cu1Zn3Si3Se3Cl18 | 25.351 | 16 | −279.72213 |  | 0.456 | 0.0925 |
| VASP | r2scan+rvv10 | 330 | Na5Cu1Zn3Si3Se3Cl18 | 25.351 | 16 | −272.18689 |  | −0.126 | 0.0659 |
| Our DFT code | r2scan | 500 | Na5Cu1Zn3Si3Se3Cl18 | 25.351 | 10 | −61952.96881 | 3.2285 6.2604 | 0.616 | 0.0455 |
| Our DFT code | r2scan | 500 | Na5Cu1Zn3Si3Se3Cl18 | 25.351 | 30 | −61952.96891 | 3.2285 6.2604 | 0.616 | 0.0454 |
| Our DFT code | r2scan | 500 | Na5Cu1Zn3Si3Se3Cl18 | 25.351 | 10 | −61952.96881 | 3.2285 6.2604 |  |  |
| VASP | r2scan+rvv10 | 330 | Cu1 | 11.438 | 145 | −10.54021 |  | −0.856 | 0.0000 |
| VASP | r2scan+rvv10 | 330 | Na1 | 37.656 | 56 | −3.27556 |  | −0.249 | 0.0000 |
| VASP | r2scan+rvv10 | 330 | Se3 | 29.201 | 38 | −42.45090 |  | −0.682 | 0.0596 |
| VASP | r2scan+rvv10 | 330 | Si2 | 20.168 | 22 | −17.40249 |  | −0.730 | 0.0000 |
| VASP | r2scan+rvv10 | 330 | Zn2 | 14.347 | 150 | −17.12665 |  | −1.318 | 0.0000 |
| Our DFT code | r2scan+rvv10 (spin) | 500 | Na1Cl1 | 21.943 | 16 | −2575.26172 | 0.8383 6.7466 | −0.480 | 0.0000 |
| Our DFT code | r2scan+rvv10 | 500 | Na1Cl1 | 21.549 | 10 | −2575.26268 | 0.9818 6.9689 | 0.036 | 0.0000 |
| Our DFT code | r2scan+rvv10 | 500 | Na1Cl1 | 21.549 | 45 | −2575.26286 | 0.9815 6.9688 | 0.033 | 0.0000 |
| Our DFT code | r2scan+rvv10 (spin) | 500 | Si4Cl16 | 35.023 | 8 | −19908.50470 | −2.1457 4.1202 | −0.725 | 0.0626 |
| Our DFT code | r2scan+rvv10 | 500 | Si4Cl16 | 27.359 | 6 | −19908.99155 | −0.2159 5.9998 | −0.027 | 0.0396 |
| Our DFT code | r2scan+rvv10 | 500 | Si4Cl16 | 27.384 | 6 | −19908.99242 | −0.2630 5.9954 | 0.002 | 0.0054 |
| Our DFT code | r2scan+rvv10 | 500 | Si4Cl16 | 27.384 | 28 | −19908.99274 | −0.2353 5.9953 | 0.002 | 0.0054 |
| Our DFT code | r2scan+rvv10 (spin) | 500 | Cu6Se4 | 17.336 | 12 | −61690.30681 |  | −1.310 | 0.0198 |
| Our DFT code | r2scan+rvv10 (spin) | 500 | Cu6Se4 | 17.097 | 18 | −61690.32159 |  | −0.109 | 0.0249 |
| Our DFT code | r2scan+rvv10 | 420 | Cu6Se4 | 17.097 | 30 | −61690.27558 |  | −0.201 | 0.0241 |
| Our DFT code | r2scan+rvv10 (spin) | 420 | Cu6Se4 | 17.097 | 30 | −61690.28924 |  | −0.141 | 0.0150 |
| Our DFT code | r2scan+rvv10 (spin) | 500 | Cu6Se4 | 17.097 | 64 | −61690.31606 |  | −0.151 | 0.0134 |
| Our DFT code | r2scan+rvv10 (spin) | 500 | Zn1Se1 | 22.706 | 16 | −8803.03534 | 6.4872 8.3130 | −0.796 | 0.0000 |
| Our DFT code | r2scan+rvv10 | 500 | Zn1Se1 | 22.454 | 10 | −8803.02539 | 6.6478 8.5192 | 0.007 | 0.0000 |
| Our DFT code | r2scan+rvv10 | 500 | Zn1Se1 | 22.454 | 45 | −8803.04138 | 6.6392 8.5142 | −0.084 | 0.0000 |
| Our DFT code | r2scan+rvv10 (spin) | 500 | Na8Zn4Cl16 | 25.112 | 8 | −42580.02086 | 0.2983 5.5412 | −0.658 | 0.0390 |
| Our DFT code | r2scan+rvv10 | 500 | Na8Zn4Cl16 | 24.269 | 6 | −42580.07809 | 0.5687 5.8659 | 0.006 | 0.0061 |
| Our DFT code | r2scan+rvv10 | 500 | Na8Zn4Cl16 | 24.269 | 20 | −42580.07846 | 0.5687 5.8659 | 0.005 | 0.0061 |

Its other runs
| Program | Run | Functional | Cutoff or basis | Atoms | k-mesh | Charge | Energy (eV) | Levels round the gap (eV) |
| --- | --- | --- | --- | --- | --- | --- | --- | --- |
| VASP | supercell | pbesol | 300 eV | 66 | one point |  | −240.49133 | 1.307 1.312 4.285 4.457 |
| VASP | supercell | pbesol | 300 eV | 65 | one point | +2 | −237.30644 | 0.696 1.005 1.152 4.035 |
| VASP | supercell | pbesol | 300 eV | 65 | one point | +2 | −238.72945 | 1.248 1.314 4.133 4.383 |
| VASP | supercell | pbesol | 300 eV | 65 | one point | +2 | −237.78518 | 0.957 1.033 3.112 3.615 |
| VASP | supercell | pbesol | 300 eV | 65 | one point |  | −235.06828 | 1.081 1.217 3.972 4.026 |
| VASP | supercell | pbesol | 300 eV | 65 | one point |  | −235.06537 | 1.074 1.209 3.907 4.030 |
| VASP | supercell | pbesol | 300 eV | 65 | one point |  | −235.06775 | 1.077 1.213 3.933 4.031 |
| VASP | supercell | pbesol | 300 eV | 65 | one point | -2 | −228.98428 | 1.167 2.553 4.104 4.271 |
| VASP | supercell | pbesol | 300 eV | 65 | one point | -2 | −229.47592 | 1.176 2.288 4.028 4.172 |
| VASP | supercell | pbesol | 300 eV | 65 | one point | -2 | −229.48012 | 1.185 2.313 4.040 4.181 |
| VASP | supercell | pbesol | 300 eV | 65 | one point |  | −235.15617 | 1.210 1.260 4.180 4.319 |
| VASP | supercell | pbesol | 300 eV | 65 | one point | +2 | −237.35398 | 0.682 0.912 1.091 4.130 |
| VASP | supercell | pbesol | 300 eV | 65 | one point | -1 | −231.50152 | 1.197 2.900 4.211 4.242; 1.172 1.261 3.469 4.227 |
| VASP | supercell | pbesol | 300 eV | 65 | one point | -1 | −231.85663 | 1.068 2.062 4.088 4.228; 0.945 1.070 2.469 4.100 |
| VASP | supercell | pbesol | 300 eV | 65 | one point | -1 | −231.49647 | 1.181 2.891 4.205 4.248; 1.149 1.247 3.465 4.215 |
| VASP | supercell | pbesol | 300 eV | 65 | one point | +1 | −236.37474 | 0.955 1.125 4.182 4.318; 0.960 1.145 1.250 4.213 |
| VASP | supercell | pbesol | 300 eV | 65 | one point | +1 | −236.36584 | 0.932 1.111 4.160 4.295; 0.943 1.129 1.212 4.203 |
| VASP | supercell | r2scan+rvv10 | 330 eV | 66 | one point |  | −544.39626 | 1.207 1.211 4.538 4.690 |
| VASP | supercell | r2scan+rvv10 | 330 eV | 65 | one point |  | −528.31755 | 1.113 1.125 4.404 4.542 |
| VASP | supercell | r2scan+rvv10 | 330 eV | 65 | one point | -2 | −522.91681 | 1.025 2.149 4.280 4.412 |
| VASP | supercell | r2scan+rvv10 | 330 eV | 65 | one point | -1 | −525.22188 | 0.965 1.758 4.319 4.452; 0.838 0.966 2.520 4.335 |
| VASP | supercell | r2scan+rvv10 | 330 eV | 65 | one point | +1 | −529.41085 | 0.859 1.037 4.344 4.522; 0.898 1.067 1.199 4.450 |
